# Excerpts of the magnetic runs: Cr2SnCl10 (part 4 of 4)

These runs are our DFT code's, and start from VASP's structure. Unless another functional is named they are based on r²SCAN, with a Hubbard U where the polymorph has one.

The nominal charges in Cr2SnCl10 are Cr +3, Sn +4 and Cl -1.

Peaks in that Monte Carlo, polymorph S6
spins  peak of m's variance (K)  maximum of smoothed C (K)  its height (k_B a spin)
384    15.48                     38.6                       1.56
960    14.16                     41.5                       1.61
3584   24.82                     41.5                       1.70
peak of m's variance for 8 sets of couplings drawn from the fit's errors, each cooled through half as many temperatures, 384 spins (K): 10.12, 11.27, 6.4, 17.79, 27.65, 20.76, 10.48, 11.2
their standard deviation (K): 7.02
m at the lowest temperature (1.77 K), from the smallest cell to the largest: 0.974, 0.978, 0.980
the largest cell's strongest wavevector at the 41 temperatures below the peak: 0 0 0 at 41
its highest m there: 0.980

Our DFT code, high-frequency dielectric tensor by linear response in HSE06, polymorph S6, and the hybrid's share of exact exchange
  3.104   -0.000   -0.002
 -0.000    3.145   -0.000
 -0.002   -0.000    2.640
3 / trace = 3 / 8.889 = 0.338
Our DFT code warned that the k-mesh looks too coarse for this response.

On the structure relaxed in r2SCAN+EpsX+D4, polymorph S6 (52 atoms, P1, 27.468 Å³ an atom). The gaps are between the points of a coarse k-mesh, and so are upper limits
method and order              E (eV)        gap (eV)  net moment (μB)  moments (μB)
r2SCAN+EpsX+D4, lowest order  -94609.9962   6.175     24.0             Cr +2.77,+2.78,+2.78,+2.78,+2.77,+2.78,+2.78,+2.78
HSE06+D4, lowest order        -94405.90571  4.115     24.0             Cr +2.75,+2.75,+2.75,+2.75,+2.75,+2.75,+2.75,+2.75

The lowest order's own cell after that relaxation, and its moments over 0.3 μB, polymorph S6
a =   5.9204   0.0003  -0.0010  (Å; length 5.920)
b =  -0.0004  10.3522  -0.0042  (Å; length 10.352)
c =  -1.1139  -0.0203  23.3052  (Å; length 23.332)
element  fractional position   moment (μB)
Cr       0.5176 0.7509 0.0036  +2.77
Cr       0.0173 0.9184 0.0034  +2.77
Cr       0.0163 0.2507 0.0045  +2.78
Cr       0.5166 0.4183 0.0048  +2.78
Cr       0.2562 0.2527 0.5050  +2.77
Cr       0.7565 0.4206 0.5052  +2.78
Cr       0.7527 0.7529 0.5039  +2.78
Cr       0.2525 0.9203 0.5037  +2.78

Starting structure, polymorph S7, as r²SCAN+rVV10 relaxed it
atoms  volume (Å³ an atom)
52     27.502

Our DFT code, linear response in r²SCAN+U, polymorph S7, in a first state, with U in = Cr 4.0 eV, cell repeated 1×1×1
Crystal: 52 atoms, lattice volume = 1430.121 Å³
Cr (atom 40 and its equivalents): n₀ = 4.3884, χ₀ = -0.2867 eV⁻¹, χ = -0.1423 eV⁻¹, U = 3.539 eV
Cr (atom 41 and its equivalents): n₀ = 4.3882, χ₀ = -0.2868 eV⁻¹, χ = -0.1423 eV⁻¹, U = 3.539 eV
Cr (atom 42 and its equivalents): n₀ = 4.3892, χ₀ = -0.2865 eV⁻¹, χ = -0.1422 eV⁻¹, U = 3.540 eV
Cr (atom 43 and its equivalents): n₀ = 4.3883, χ₀ = -0.2866 eV⁻¹, χ = -0.1423 eV⁻¹, U = 3.539 eV
Cr (atom 44 and its equivalents): n₀ = 4.3877, χ₀ = -0.2867 eV⁻¹, χ = -0.1423 eV⁻¹, U = 3.540 eV
Cr (atom 45 and its equivalents): n₀ = 4.3873, χ₀ = -0.2869 eV⁻¹, χ = -0.1423 eV⁻¹, U = 3.541 eV
Cr (atom 46 and its equivalents): n₀ = 4.3894, χ₀ = -0.2867 eV⁻¹, χ = -0.1423 eV⁻¹, U = 3.542 eV
Cr (atom 47 and its equivalents): n₀ = 4.3877, χ₀ = -0.2870 eV⁻¹, χ = -0.1423 eV⁻¹, U = 3.543 eV

Our DFT code, linear response in r²SCAN+U, polymorph S7, in the lowest state of the search below, with U in = Cr 3.54 eV, cell repeated 1×1×1
Crystal: 52 atoms, lattice volume = 1430.121 Å³
Cr (atom 40 and its equivalents): n₀ = 4.4008, χ₀ = -0.2909 eV⁻¹, χ = -0.1436 eV⁻¹, U = 3.525 eV
Cr (atom 41 and its equivalents): n₀ = 4.4006, χ₀ = -0.2910 eV⁻¹, χ = -0.1436 eV⁻¹, U = 3.525 eV
Cr (atom 42 and its equivalents): n₀ = 4.4016, χ₀ = -0.2907 eV⁻¹, χ = -0.1436 eV⁻¹, U = 3.526 eV
Cr (atom 43 and its equivalents): n₀ = 4.4007, χ₀ = -0.2908 eV⁻¹, χ = -0.1436 eV⁻¹, U = 3.525 eV
Cr (atom 44 and its equivalents): n₀ = 4.4002, χ₀ = -0.2909 eV⁻¹, χ = -0.1436 eV⁻¹, U = 3.526 eV
Cr (atom 45 and its equivalents): n₀ = 4.3998, χ₀ = -0.2911 eV⁻¹, χ = -0.1436 eV⁻¹, U = 3.527 eV
Cr (atom 46 and its equivalents): n₀ = 4.4018, χ₀ = -0.2909 eV⁻¹, χ = -0.1436 eV⁻¹, U = 3.528 eV
Cr (atom 47 and its equivalents): n₀ = 4.4001, χ₀ = -0.2912 eV⁻¹, χ = -0.1436 eV⁻¹, U = 3.529 eV

U by element, polymorph S7. The U used comes from the state before the last search, as the mean over that element's sites, and the last column is how far it moves when recalculated in that search's lowest state
element  U used (eV)  from             change (eV)
Cr       3.54         linear response  -0.01

Occupation-matrix control in r²SCAN+U, polymorph S7, Cr with 3 electrons: 12 of 12 starts converged, and the lowest 10 end within 1 meV an ion of each other
above lowest (eV an ion)  gap (eV)  moments (μB)
0.0000                    3.07      Cr |m| 2.82 to 2.83

Our DFT code, U-ramping in r²SCAN+U, polymorph S7 (some columns)
ramp step   1: up U = 0.0000 eV  F+E_penalty+E_count = -94627.87055038 eV  (n_scf = 21, accepted)
ramp step   2: up U = 0.2500 eV  F+E_penalty+E_count = -94626.72293611 eV  (n_scf = 11, accepted)
ramp step   3: up U = 0.5000 eV  F+E_penalty+E_count = -94625.58254709 eV  (n_scf = 11, accepted)
ramp step   4: up U = 1.0000 eV  F+E_penalty+E_count = -94623.32316433 eV  (n_scf = 12, accepted)
ramp step   5: up U = 1.5000 eV  F+E_penalty+E_count = -94621.09191527 eV  (n_scf = 12, accepted)
ramp step   6: up U = 2.2500 eV  F+E_penalty+E_count = -94617.79697647 eV  (n_scf = 13, accepted)
ramp step   7: up U = 3.0000 eV  F+E_penalty+E_count = -94614.56356308 eV  (n_scf = 12, accepted)
ramp step   8: up U = 3.5400 eV  F+E_penalty+E_count = -94612.27329009 eV  (n_scf = 12, accepted)

The routes to the ground state at that U, polymorph S7. Each is named for its start, which the run is free to leave. The fillings tried have the nominal charge's count of electrons, or one within an electron of it. Where none of them beat the state that the search began with, an element's lowest filling is that state's
route                          E (eV)        gap (eV)  moments (μB)
lowest of all                  -94612.27329  3.067     Cr +2.83,+2.83,+2.82,+2.83,+2.83,+2.83,+2.83,+2.83
each element's lowest filling  -94612.27326  3.064     Cr +2.83,+2.83,+2.83,+2.83,+2.83,+2.83,+2.83,+2.83
Our code's search              -94612.27329  3.067     Cr +2.83,+2.83,+2.82,+2.83,+2.83,+2.83,+2.83,+2.83
U-ramping                      -94612.27329  3.067     Cr +2.83,+2.83,+2.82,+2.83,+2.83,+2.83,+2.83,+2.83

Unlike fillings after relaxation of the cell and atoms in r²SCAN+U+D4, polymorph S7. The spin orders are calculated on filling 1
state      atoms  volume (Å³ an atom)  space group  E (eV)        gap (eV)  moments (μB)
filling 1  52     28.495               P1           -94616.82884  2.944     Cr +2.86,+2.86,+2.86,+2.86,+2.86,+2.86,+2.86,+2.86
filling 2  52     28.237               P1           -94606.71596  2.852     Cr +0.96,+0.95,+0.97,+0.96,+0.97,+0.96,+0.96,+0.96

The same in HSE06+D4, polymorph S7
state      E (eV)        gap (eV)  moments (μB)
filling 1  -94405.78281  4.031     Cr +2.79,+2.78,+2.78,+2.78,+2.79,+2.78,+2.78,+2.78
filling 2  -94396.85254  3.554     Cr +0.93,+0.93,+0.94,+0.93,+0.94,+0.93,+0.93,+0.93

The primitive cell to which the supercells and wavevectors below refer, and its spins, polymorph S7
a =  11.9911  -0.0030  -0.0191  (Å; length 11.991)
b =   5.9734  10.4211  -0.0149  (Å; length 12.012)
c =   1.2670   5.2874  11.8512  (Å; length 13.039)
element  fractional position   moment (μB)
Cr       0.7398 0.0997 0.9992  +2.86
Cr       0.9065 0.7666 0.9994  +2.86
Cr       0.4080 0.7650 0.9978  +2.86
Cr       0.2401 0.5992 0.9985  +2.86
Cr       0.7408 0.5992 0.9983  +2.87
Cr       0.9071 0.2664 0.9978  +2.86
Cr       0.4064 0.2664 0.9988  +2.86
Cr       0.2406 0.0983 0.9977  +2.86

Collinear spin orders in r²SCAN+U, polymorph S7: the lowest 14 of 29, each against parallel spins in its own supercell (rows of the matrix on the primitive cell)
supercell    spins             above parallel (meV a primitive cell)  gap (eV)
100/010/002  dddddddduuuuuuuu  0.002                                  2.95
101/010/002  dddddddduuuuuduu  38.981                                 2.98
110/020/001  dudddduuuduuuuud  39.023                                 2.98
101/010/002  duddddduuduuuuuu  53.738                                 2.98
101/010/002  uuuduuuddddudddu  58.824                                 2.99
110/020/001  uuuuuudddddddduu  58.872                                 2.99
100/010/001  udddduuu          61.931                                 3.02
100/010/001  uududdud          62.578                                 3.03
100/010/001  uudduudd          62.943                                 3.03
110/020/001  udddduddduuuuduu  63.656                                 3.00
110/020/001  dduudddduudduduu  68.826                                 3.00
101/010/002  uuduuuuuddddddud  73.653                                 2.99
101/010/002  dduududduudduduu  75.237                                 3.02
100/010/001  uududduu          75.331                                 3.00

The order that is called the lowest from here on, polymorph S7
uuuuuuuu in 100/010/001

Heisenberg fit, E = −Σ J s·s′ over pairs of unit spins within 12.5 Å, polymorph S7: 29 orders, rms energy 94.810 meV, rms miss of an order that is left out 0.459 meV
pair   distance (Å)  pairs a cell  J (meV)         error (meV)
Cr–Cr  3.46–3.47     12            6.837           0.015
Cr–Cr  5.99–6.03     24            0.302           0.008
Cr–Cr  6.91–6.96     11            -0.082          0.011
Cr–Cr  6.97–6.97     1             -0.045          0.072
Cr–Cr  9.15–9.20     23            -0.003          0.009
Cr–Cr  9.21–9.21     1             not determined
Cr–Cr  10.37–10.42   18            0.001           0.009
Cr–Cr  10.42–10.45   6             not determined
Cr–Cr  11.96–12.01   24            0.000           0.005
Cr–Cr  12.02–12.06   16            -0.005          0.008
Cr–Cr  12.44–12.49   15            0.009           0.010
Cr–Cr  12.49–12.50   2             not determined

Our DFT code, HSE06, polymorph S7, the lowest order, run in supercell 100/010/002
Crystal: 104 atoms, lattice volume = 2963.480 Å³
Magnetization: 48.0000 μB (472.0000 up, 424.0000 down)
Absolute magnetization: 54.3269 μB (∫|ρ↑−ρ↓|, with the PAW one-centre terms)
E sigma→0 (E₀):  -188791.761336 eV

Our DFT code, HSE06, polymorph S7, a rival (dddddddduuuuuuuu in 100/010/002), run in supercell 100/010/002
Crystal: 104 atoms, lattice volume = 2963.480 Å³
Magnetization: 0.0000 μB (448.0000 up, 448.0000 down)
Absolute magnetization: 54.3272 μB (∫|ρ↑−ρ↓|, with the PAW one-centre terms)
E sigma→0 (E₀):  -188791.761341 eV

That rival above the lowest order, polymorph S7. It is the closest among the orders that fit one supercell with the lowest, kept their moments before the hybrid and differ from it in the fitted pairs' alignments. The hybrid's difference is rounded to a hundredth of a meV
functional  meV a primitive cell
r²SCAN+U    0.002
HSE06       -0.000

Classical Monte Carlo on the fitted couplings, without anisotropy, polymorph S7. Those that aren't determined keep the damped fit's own values. The order parameter m is the root of the spins' share in their strongest wavevector, and the other columns are the largest cell's. χ is from the net moment's mean square with nothing subtracted, so in a cell with a net moment it grows with the cell
T (K)  m, 512 spins  m, 1728 spins  m, 5120 spins  C (k_B a spin)  χ (μB/T a spin)  net moment / saturation  wavevector
6.72   0.673         0.711          0.712          0.90            182              0.359                    0 0 0.125
8.92   0.722         0.680          0.570          1.07            260              0.496                    0 0 0.125
11     0.658         0.649          0.545          0.76            206              0.487                    0 0 0
14.6   0.686         0.595          0.519          1.25            37.3             0.238                    0 0 0.125
19.4   0.620         0.524          0.480          1.11            23.7             0.207                    0 0 0.125
24     0.581         0.507          0.434          1.02            44.8             0.332                    0 0 0.125
31.9   0.542         0.476          0.411          1.10            6.29             0.125                    0 0 0.125
42.3   0.429         0.316          0.216          1.63            2.74             0.102                    0 0 0.125
52.3   0.292         0.178          0.115          1.06            0.54             0.051                    0 0 0.125
69.4   0.230         0.139          0.085          0.82            0.15             0.030                    0 0 0.375
85.8   0.221         0.129          0.079          0.51            0.0794           0.025                    0.125 0 0.25

Peaks in that Monte Carlo, polymorph S7
spins  peak of m's variance (K)  maximum of smoothed C (K)  its height (k_B a spin)
512    8.32                      42.3                       1.70
1728   16.67                     42.3                       1.46
5120   22.24                     39.4                       1.66
peak of m's variance for 8 sets of couplings drawn from the fit's errors, each cooled through half as many temperatures, 512 spins (K): 3.66, 11.82, 27.04, 28.27, 2.7, 12.04, 20.58, 4.36
their standard deviation (K): 10.37
m at the lowest temperature (1.75 K), from the smallest cell to the largest: 0.909, 0.740, 0.896
the largest cell's strongest wavevector at the 40 temperatures below the peak: 0 0 0 at 21; 0 0 0.125 at 16; 0 0 0.375 at 2; 0 0 0.25 at 1
its highest m there: 0.913
changes of that wavevector where m > 0.7: 4.4–5.07 K, [0.0, 0.0, 0.0] to [0.0, 0.0, 0.125]

The lowest order after its own relaxation in r²SCAN+U+D4, polymorph S7
state         atoms  volume (Å³ an atom)  space group  E (eV)        gap (eV)  moments (μB)
lowest order  52     28.495               P1           -94616.82884  2.944     Cr +2.86,+2.86,+2.86,+2.86,+2.86,+2.86,+2.86,+2.86



Our DFT code, the lowest of the runs with spin–orbit coupling, polymorph S7. Fully relativistic potentials give this energy a zero of its own.
  R²SCAN+U gives a shell that isn't half full too little orbital moment, in an f shell by several times, so its orbital and total
  moments here are unreliable
Magnetization: |M| = 23.9941 μB,  M = (-0.3599, +0.3815, +23.9883) μB
E sigma→0 (E₀):  -94549.432279 eV
--- Hubbard shell moments (per corrected site; Tr N in electrons; μ in μ_B) ---
  shell 0 (Cr): Tr N=4.3766  μ_S=(-0.0466, +0.0494, +3.1093)  μ_L=(+0.0003, -0.0003, -0.0183)  μ=(-0.0464, +0.0491, +3.0910)
  shell 1 (Cr): Tr N=4.3762  μ_S=(-0.0467, +0.0494, +3.1094)  μ_L=(+0.0003, -0.0003, -0.0183)  μ=(-0.0464, +0.0491, +3.0911)
  shell 2 (Cr): Tr N=4.3772  μ_S=(-0.0466, +0.0494, +3.1091)  μ_L=(+0.0002, -0.0003, -0.0183)  μ=(-0.0465, +0.0492, +3.0908)
  shell 3 (Cr): Tr N=4.3767  μ_S=(-0.0466, +0.0494, +3.1090)  μ_L=(+0.0003, -0.0003, -0.0183)  μ=(-0.0463, +0.0491, +3.0906)
  shell 4 (Cr): Tr N=4.3759  μ_S=(-0.0467, +0.0495, +3.1098)  μ_L=(+0.0003, -0.0003, -0.0183)  μ=(-0.0463, +0.0492, +3.0915)
  (the other shells' lines are left out)



Peaks in that Monte Carlo, polymorph S7
spins  peak of m's variance (K)  maximum of smoothed C (K)  its height (k_B a spin)
512    11.19                     44.2                       1.57
1728   15.71                     41.1                       1.67
5120   30.28                     41.1                       1.61
peak of m's variance for 8 sets of couplings drawn from the fit's errors, each cooled through half as many temperatures, 512 spins (K): 11.87, 11.56, 18.08, 24.86, 6.67, 11.63, 11.85, 5.03
their standard deviation (K): 6.28
m at the lowest temperature (1.75 K), from the smallest cell to the largest: 0.948, 0.799, 0.642
the largest cell's strongest wavevector at the 44 temperatures below the peak: 0 0 0.125 at 42; 0 0 0.25 at 2
its highest m there: 0.725

Our DFT code, high-frequency dielectric tensor by linear response in HSE06, polymorph S7, and the hybrid's share of exact exchange
  3.106   -0.006   -0.004
 -0.006    3.116   -0.008
 -0.004   -0.008    2.593
3 / trace = 3 / 8.816 = 0.34
Our DFT code warned that the k-mesh looks too coarse for this response.

On the structure relaxed in r2SCAN+EpsX+D4, polymorph S7 (52 atoms, P1, 27.743 Å³ an atom). The gaps are between the points of a coarse k-mesh, and so are upper limits
method and order              E (eV)        gap (eV)  net moment (μB)  moments (μB)
r2SCAN+EpsX+D4, lowest order  -94609.96458  6.211     24.0             Cr +2.78,+2.77,+2.77,+2.78,+2.78,+2.77,+2.77,+2.77
HSE06+D4, lowest order        -94405.97681  4.13      24.0             Cr +2.75,+2.75,+2.75,+2.75,+2.75,+2.75,+2.75,+2.75

The lowest order's own cell after that relaxation, and its moments over 0.3 μB, polymorph S7
a =  11.8694  -0.0033  -0.0192  (Å; length 11.869)
b =   5.9126  10.3041  -0.0128  (Å; length 11.880)
c =   1.2538   5.2304  11.7901  (Å; length 12.959)
element  fractional position   moment (μB)
Cr       0.7399 0.1000 0.9991  +2.78
Cr       0.9067 0.7669 0.9992  +2.77
Cr       0.4082 0.7653 0.9978  +2.77
Cr       0.2402 0.5997 0.9984  +2.77
Cr       0.7409 0.5996 0.9982  +2.78
Cr       0.9073 0.2666 0.9978  +2.77
Cr       0.4066 0.2666 0.9988  +2.77
Cr       0.2406 0.0988 0.9977  +2.77

Starting structure, polymorph S8, as r²SCAN+rVV10 relaxed it
atoms  volume (Å³ an atom)
52     27.113

Our DFT code, linear response in r²SCAN+U, polymorph S8, in a first state, with U in = Cr 4.0 eV, cell repeated 1×1×1
Crystal: 52 atoms, lattice volume = 1409.885 Å³
Cr (atom 40 and its equivalents): n₀ = 4.3899, χ₀ = -0.2863 eV⁻¹, χ = -0.1422 eV⁻¹, U = 3.538 eV
Cr (atom 41 and its equivalents): n₀ = 4.3890, χ₀ = -0.2864 eV⁻¹, χ = -0.1422 eV⁻¹, U = 3.542 eV
Cr (atom 42 and its equivalents): n₀ = 4.3879, χ₀ = -0.2864 eV⁻¹, χ = -0.1422 eV⁻¹, U = 3.541 eV
Cr (atom 43 and its equivalents): n₀ = 4.3878, χ₀ = -0.2863 eV⁻¹, χ = -0.1422 eV⁻¹, U = 3.539 eV
Cr (atom 44 and its equivalents): n₀ = 4.3894, χ₀ = -0.2862 eV⁻¹, χ = -0.1422 eV⁻¹, U = 3.541 eV
Cr (atom 45 and its equivalents): n₀ = 4.3885, χ₀ = -0.2864 eV⁻¹, χ = -0.1421 eV⁻¹, U = 3.545 eV
Cr (atom 46 and its equivalents): n₀ = 4.3885, χ₀ = -0.2865 eV⁻¹, χ = -0.1423 eV⁻¹, U = 3.538 eV
Cr (atom 47 and its equivalents): n₀ = 4.3882, χ₀ = -0.2864 eV⁻¹, χ = -0.1423 eV⁻¹, U = 3.537 eV

Our DFT code, linear response in r²SCAN+U, polymorph S8, in the lowest state of the search below, with U in = Cr 3.54 eV, cell repeated 1×1×1
Crystal: 52 atoms, lattice volume = 1409.885 Å³
Cr (atom 40 and its equivalents): n₀ = 4.4023, χ₀ = -0.2904 eV⁻¹, χ = -0.1435 eV⁻¹, U = 3.524 eV
Cr (atom 41 and its equivalents): n₀ = 4.4014, χ₀ = -0.2906 eV⁻¹, χ = -0.1435 eV⁻¹, U = 3.528 eV
Cr (atom 42 and its equivalents): n₀ = 4.4003, χ₀ = -0.2906 eV⁻¹, χ = -0.1435 eV⁻¹, U = 3.527 eV
Cr (atom 43 and its equivalents): n₀ = 4.4002, χ₀ = -0.2905 eV⁻¹, χ = -0.1435 eV⁻¹, U = 3.526 eV
Cr (atom 44 and its equivalents): n₀ = 4.4018, χ₀ = -0.2904 eV⁻¹, χ = -0.1435 eV⁻¹, U = 3.527 eV
Cr (atom 45 and its equivalents): n₀ = 4.4009, χ₀ = -0.2905 eV⁻¹, χ = -0.1434 eV⁻¹, U = 3.531 eV
Cr (atom 46 and its equivalents): n₀ = 4.4009, χ₀ = -0.2906 eV⁻¹, χ = -0.1436 eV⁻¹, U = 3.524 eV
Cr (atom 47 and its equivalents): n₀ = 4.4007, χ₀ = -0.2906 eV⁻¹, χ = -0.1436 eV⁻¹, U = 3.523 eV

U by element, polymorph S8. The U used comes from the state before the last search, as the mean over that element's sites, and the last column is how far it moves when recalculated in that search's lowest state
element  U used (eV)  from             change (eV)
Cr       3.54         linear response  -0.01

Occupation-matrix control in r²SCAN+U, polymorph S8, Cr with 3 electrons: 12 of 12 starts converged, and the lowest 10 end within 1 meV an ion of each other
above lowest (eV an ion)  gap (eV)  moments (μB)
0.0000                    3.07      Cr |m| 2.83 to 2.83

Our DFT code, U-ramping in r²SCAN+U, polymorph S8 (some columns)
ramp step   1: up U = 0.0000 eV  F+E_penalty+E_count = -94627.77342831 eV  (n_scf = 20, accepted)
ramp step   2: up U = 0.2500 eV  F+E_penalty+E_count = -94626.62637981 eV  (n_scf = 11, accepted)
ramp step   3: up U = 0.5000 eV  F+E_penalty+E_count = -94625.48654292 eV  (n_scf = 11, accepted)
ramp step   4: up U = 1.0000 eV  F+E_penalty+E_count = -94623.22822209 eV  (n_scf = 12, accepted)
ramp step   5: up U = 1.5000 eV  F+E_penalty+E_count = -94620.99797733 eV  (n_scf = 12, accepted)
ramp step   6: up U = 2.2500 eV  F+E_penalty+E_count = -94617.70443696 eV  (n_scf = 13, accepted)
ramp step   7: up U = 3.0000 eV  F+E_penalty+E_count = -94614.47229647 eV  (n_scf = 12, accepted)
ramp step   8: up U = 3.5400 eV  F+E_penalty+E_count = -94612.18286662 eV  (n_scf = 12, accepted)

The routes to the ground state at that U, polymorph S8. Each is named for its start, which the run is free to leave. The fillings tried have the nominal charge's count of electrons, or one within an electron of it. Where none of them beat the state that the search began with, an element's lowest filling is that state's
route                          E (eV)        gap (eV)  moments (μB)
lowest of all                  -94612.18287  3.068     Cr +2.83,+2.83,+2.83,+2.83,+2.83,+2.83,+2.83,+2.83
each element's lowest filling  -94612.18285  3.065     Cr +2.83,+2.83,+2.83,+2.83,+2.83,+2.83,+2.83,+2.83
Our code's search              -94612.18287  3.068     Cr +2.83,+2.83,+2.83,+2.83,+2.83,+2.83,+2.83,+2.83
U-ramping                      -94612.18287  3.068     Cr +2.83,+2.83,+2.83,+2.83,+2.83,+2.83,+2.83,+2.83

Unlike fillings after relaxation of the cell and atoms in r²SCAN+U+D4, polymorph S8. The spin orders are calculated on filling 1
state      atoms  volume (Å³ an atom)  space group  E (eV)        gap (eV)  moments (μB)
filling 1  52     28.224               P1           -94616.81296  2.951     Cr +2.86,+2.86,+2.86,+2.86,+2.86,+2.86,+2.86,+2.86
filling 2  52     27.965               P1           -94606.706    2.867     Cr +0.96,+0.96,+0.96,+0.97,+0.96,+0.96,+0.96,+0.96

The same in HSE06+D4, polymorph S8
state      E (eV)        gap (eV)  moments (μB)
filling 1  -94405.71804  4.013     Cr +2.78,+2.78,+2.79,+2.79,+2.78,+2.79,+2.79,+2.78
filling 2  -94396.78668  3.595     Cr +0.93,+0.92,+0.93,+0.94,+0.93,+0.93,+0.93,+0.93

The primitive cell to which the supercells and wavevectors below refer, and its spins, polymorph S8
a =   5.9877   0.0008   0.0050  (Å; length 5.988)
b =  -0.0032  10.4293  -0.0003  (Å; length 10.429)
c =  -0.9012  -0.0080  23.5009  (Å; length 23.518)
element  fractional position   moment (μB)
Cr       0.4899 0.7548 0.9963  +2.86
Cr       0.9896 0.9219 0.9960  +2.86
Cr       0.9938 0.2547 0.9952  +2.86
Cr       0.4941 0.4219 0.9954  +2.86
Cr       0.7350 0.2564 0.4940  +2.86
Cr       0.2354 0.4239 0.4944  +2.86
Cr       0.2356 0.7566 0.4955  +2.86
Cr       0.7355 0.9235 0.4954  +2.86

Collinear spin orders in r²SCAN+U, polymorph S8: the lowest 14 of 32, each against parallel spins in its own supercell (rows of the matrix on the primitive cell)
supercell    spins             above parallel (meV a primitive cell)  gap (eV)
100/010/001  uuuudddd          0.001                                  2.95
100/020/001  dduuuuuuuudddddd  31.471                                 2.98
100/010/001  uuuudduu          31.844                                 2.95
100/020/001  dddddduuuuuuuudd  32.191                                 2.98
100/011/002  uududuuudduddddd  51.435                                 2.98
100/011/002  uudddduddduuuudd  51.977                                 2.98
100/011/002  dduuuduuuudduudd  52.326                                 2.98
100/020/001  ddudduuuuuduuddd  58.200                                 2.98
100/011/002  ddudduuuuuduuddd  58.202                                 2.98
101/010/002  duudduududduuddu  61.138                                 3.03
101/010/002  ddddduuduuuuuddu  62.419                                 3.03
100/010/001  uudduudd          63.714                                 3.04
100/010/001  uudddduu          63.715                                 3.04
110/020/001  uduudddududdduud  67.964                                 3.01

The order that is called the lowest from here on, polymorph S8
uuuuuuuu in 100/010/001

Heisenberg fit, E = −Σ J s·s′ over pairs of unit spins within 12.5 Å, polymorph S8: 32 orders, rms energy 98.016 meV, rms miss of an order that is left out 0.978 meV
pair   distance (Å)  pairs a cell  J (meV)         error (meV)
Cr–Cr  3.46–3.47     12            6.810           0.032
Cr–Cr  5.99–6.03     24            0.290           0.016
Cr–Cr  6.90–6.94     8             -0.054          0.027
Cr–Cr  6.96–6.96     4             -0.023          0.052
Cr–Cr  9.15–9.19     23            not determined
Cr–Cr  9.20–9.20     1             not determined
Cr–Cr  10.36–10.41   16            not determined
Cr–Cr  10.43–10.43   8             not determined
Cr–Cr  11.82–11.83   4             not determined
Cr–Cr  11.89–11.91   8             not determined
Cr–Cr  11.98–12.03   16            not determined
Cr–Cr  12.03–12.06   12            not determined
Cr–Cr  12.29–12.34   3             not determined
Cr–Cr  12.35–12.39   5             not determined
Cr–Cr  12.40–12.44   6             not determined
Cr–Cr  12.47–12.50   14            not determined

Our DFT code, HSE06, polymorph S8, the lowest order, run in supercell 100/010/001
Crystal: 52 atoms, lattice volume = 1467.624 Å³
Magnetization: 24.0000 μB (236.0000 up, 212.0000 down)
Absolute magnetization: 27.1260 μB (∫|ρ↑−ρ↓|, with the PAW one-centre terms)
E sigma→0 (E₀):  -94395.888664 eV

Our DFT code, HSE06, polymorph S8, a rival (uuuudddd in 100/010/001), run in supercell 100/010/001
Crystal: 52 atoms, lattice volume = 1467.624 Å³
Magnetization: 0.0000 μB (224.0000 up, 224.0000 down)
Absolute magnetization: 27.1264 μB (∫|ρ↑−ρ↓|, with the PAW one-centre terms)
E sigma→0 (E₀):  -94395.888665 eV

That rival above the lowest order, polymorph S8. It is the closest among the orders that fit one supercell with the lowest, kept their moments before the hybrid and differ from it in the fitted pairs' alignments. The hybrid's difference is rounded to a hundredth of a meV
functional  meV a primitive cell
r²SCAN+U    0.001
HSE06       -0.000

Classical Monte Carlo on the fitted couplings, without anisotropy, polymorph S8. Those that aren't determined keep the damped fit's own values. The order parameter m is the root of the spins' share in their strongest wavevector, and the other columns are the largest cell's. χ is from the net moment's mean square with nothing subtracted, so in a cell with a net moment it grows with the cell
T (K)  m, 384 spins  m, 960 spins  m, 3584 spins  C (k_B a spin)  χ (μB/T a spin)  net moment / saturation  wavevector
3.79   0.797         0.913         0.913          0.84            36.1             0.142                    0 0 0.5
5      0.811         0.821         0.901          0.98            24.6             0.132                    0 0 0.5
6.21   0.851         0.806         0.807          0.97            33.4             0.174                    0 0 0.5
8.24   0.733         0.801         0.676          0.99            72.4             0.295                    0 0 0.5
10.2   0.753         0.722         0.769          0.95            54               0.284                    0 0 0.5
13.5   0.766         0.678         0.611          1.09            12.2             0.151                    0 0 0.25
18     0.700         0.630         0.591          0.99            14.5             0.189                    0 0 0.25
22.2   0.676         0.651         0.545          1.11            7.46             0.150                    0 0 0.25
29.5   0.612         0.565         0.560          1.50            6.62             0.160                    0 0 0.25
39.1   0.530         0.456         0.334          1.54            4.03             0.146                    0 0 0
50     0.365         0.263         0.167          1.23            0.638            0.065                    0 0 0.25
64.2   0.284         0.204         0.120          0.80            0.212            0.042                    0 0 0.25
79.3   0.266         0.181         0.102          0.54            0.0933           0.031                    0 0.125 0

Peaks in that Monte Carlo, polymorph S8
spins  peak of m's variance (K)  maximum of smoothed C (K)  its height (k_B a spin)
384    5.88                      45                         1.47
960    8.11                      39.1                       1.50
3584   12.59                     42                         1.64
peak of m's variance for 8 sets of couplings drawn from the fit's errors, each cooled through half as many temperatures, 384 spins (K): 11.93, 8.81, 20.2, 23.3, 3.16, 8.6, 19.36, 9.61
their standard deviation (K): 7.02
m at the lowest temperature (1.74 K), from the smallest cell to the largest: 0.963, 0.970, 0.955
the largest cell's strongest wavevector at the 31 temperatures below the peak: 0 0 0.5 at 31
its highest m there: 0.955
m stays large well above the peak of its variance, so that peak may lie below the temperature at which the order is lost

The lowest order after its own relaxation in r²SCAN+U+D4, polymorph S8
state         atoms  volume (Å³ an atom)  space group  E (eV)        gap (eV)  moments (μB)
lowest order  52     28.224               P1           -94616.81296  2.951     Cr +2.86,+2.86,+2.86,+2.86,+2.86,+2.86,+2.86,+2.86



Our DFT code, the lowest of the runs with spin–orbit coupling, polymorph S8. Fully relativistic potentials give this energy a zero of its own.
  R²SCAN+U gives a shell that isn't half full too little orbital moment, in an f shell by several times, so its orbital and total
  moments here are unreliable
Magnetization: |M| = 23.9941 μB,  M = (+1.0557, -0.0480, -23.9708) μB
E sigma→0 (E₀):  -94549.385017 eV
--- Hubbard shell moments (per corrected site; Tr N in electrons; μ in μ_B) ---
  shell 0 (Cr): Tr N=4.3777  μ_S=(+0.1368, -0.0062, -3.1061)  μ_L=(-0.0007, -0.0000, +0.0183)  μ=(+0.1361, -0.0063, -3.0879)
  shell 1 (Cr): Tr N=4.3769  μ_S=(+0.1369, -0.0062, -3.1079)  μ_L=(-0.0009, +0.0001, +0.0183)  μ=(+0.1360, -0.0061, -3.0896)
  shell 2 (Cr): Tr N=4.3762  μ_S=(+0.1369, -0.0062, -3.1077)  μ_L=(-0.0009, +0.0000, +0.0183)  μ=(+0.1360, -0.0062, -3.0894)
  shell 3 (Cr): Tr N=4.3759  μ_S=(+0.1368, -0.0062, -3.1071)  μ_L=(-0.0008, +0.0001, +0.0183)  μ=(+0.1360, -0.0062, -3.0888)
  shell 4 (Cr): Tr N=4.3771  μ_S=(+0.1369, -0.0062, -3.1073)  μ_L=(-0.0008, +0.0001, +0.0183)  μ=(+0.1360, -0.0061, -3.0890)
  (the other shells' lines are left out)



Peaks in that Monte Carlo, polymorph S8
spins  peak of m's variance (K)  maximum of smoothed C (K)  its height (k_B a spin)
384    6.28                      38                         1.57
960    11.31                     43.8                       1.68
3584   27.43                     38                         1.46
peak of m's variance for 8 sets of couplings drawn from the fit's errors, each cooled through half as many temperatures, 384 spins (K): 8.39, 16.54, 6.56, 20.78, 2.73, 15.93, 10.49, 6.62
their standard deviation (K): 6.15
m at the lowest temperature (1.74 K), from the smallest cell to the largest: 0.975, 0.974, 0.698
the largest cell's strongest wavevector at the 43 temperatures below the peak: 0 0 0.25 at 42; 0 0 0.5 at 1
its highest m there: 0.726

Our DFT code, high-frequency dielectric tensor by linear response in HSE06, polymorph S8, and the hybrid's share of exact exchange
  3.095   -0.000   -0.004
 -0.000    3.140   -0.000
 -0.004   -0.000    2.640
3 / trace = 3 / 8.875 = 0.338
Our DFT code warned that the k-mesh looks too coarse for this response.

On the structure relaxed in r2SCAN+EpsX+D4, polymorph S8 (52 atoms, P1, 27.514 Å³ an atom). The gaps are between the points of a coarse k-mesh, and so are upper limits
method and order              E (eV)        gap (eV)  net moment (μB)  moments (μB)
r2SCAN+EpsX+D4, lowest order  -94609.99103  6.178     24.0             Cr +2.78,+2.78,+2.78,+2.78,+2.78,+2.78,+2.78,+2.78
HSE06+D4, lowest order        -94405.90322  4.112     24.0             Cr +2.75,+2.75,+2.75,+2.75,+2.75,+2.75,+2.75,+2.75

The lowest order's own cell after that relaxation, and its moments over 0.3 μB, polymorph S8
a =   5.9193   0.0011   0.0079  (Å; length 5.919)
b =  -0.0026  10.3549  -0.0002  (Å; length 10.355)
c =  -0.8795  -0.0080  23.3408  (Å; length 23.357)
element  fractional position   moment (μB)
Cr       0.4903 0.7548 0.9963  +2.77
Cr       0.9899 0.9223 0.9960  +2.78
Cr       0.9944 0.2546 0.9951  +2.78
Cr       0.4945 0.4223 0.9953  +2.78
Cr       0.7344 0.2560 0.4942  +2.78
Cr       0.2347 0.4239 0.4945  +2.78
Cr       0.2351 0.7562 0.4955  +2.78
Cr       0.7350 0.9235 0.4954  +2.78
